# Thermal expansion and heat capacity: NaTi3Al3Br4Cl18, polymorph F1

The nominal charges in NaTi3Al3Br4Cl18 are Na +1, Ti +4, Al +3, Br -1 and Cl -1.

The phonons here are calculated in the learned interatomic potential that was used for the structure search.

Polymorph F1 is an ensemble of orderings. The values are for ordering F1-1070 (P1, 58 atoms), ordering F1-533 (P1, 58 atoms), ordering F1-216 (P1, 58 atoms) and ordering F1-804 (P1, 58 atoms), which stand for 47%, 15%, 15% and 13% of its weight at 300 K, each for itself and for any uncalculated orderings that are assigned to it. Its values are their averages with those weights, scaled to add up to one, at every temperature, and a spread is their weighted standard deviation. Each is a periodic ordering, so disorder within a crystal isn't included.

## Ordering F1-1070

The ordering (P1, 58 atoms) was taken from DFT and relaxed again in the learned potential, since phonons need a structure at rest in the forces that are used. Its volume went from 30.097 to 29.924 Å³ per atom, a change of −0.6%, and the furthest that an atom moved within the cell was 0.085 Å. The conventional cell is then a = 9.297, b = 12.947 and c = 14.539 Å, with α = 95.7°, β = 93.9° and γ = 92.4°.

The force constants come from moving each of the 58 atoms of the primitive cell by ±0.02 Å along three axes, in a supercell of 1508 atoms whose shortest repeat is 37.2 Å. On a mesh of 8×6×6 wave vectors, which avoids Γ, the frequencies reach 18.17 THz and average 5.66 THz. As interpolated, the lowest is imaginary, at 0.07i THz, and the 0.02% of the modes that are imaginary or under 0.1 THz are left out of every sum.

The softest interpolated modes were calculated again in supercells that hold their wave vectors, which are given in the conventional cell's reciprocal axes.

| q | Atoms in the supercell | Lowest mode as interpolated (THz) | Calculated directly (THz) |
| --- | --- | --- | --- |
| (−1/5, 0, 0) | 290 | 0.12i | 0.26 |
| (1/6, 0, 0) | 348 | 0.14i | 0.22 |

## Ordering F1-533

The ordering (P1, 58 atoms) was taken from DFT and relaxed again in the learned potential, since phonons need a structure at rest in the forces that are used. Its volume went from 30.031 to 29.920 Å³ per atom, a change of −0.4%, and the furthest that an atom moved within the cell was 0.080 Å. The conventional cell is then a = 9.311, b = 12.994 and c = 14.487 Å, with α = 96.1°, β = 94.7° and γ = 92.1°.

The force constants come from moving each of the 58 atoms of the primitive cell by ±0.02 Å along three axes, in a supercell of 1508 atoms whose shortest repeat is 36.9 Å. On a mesh of 8×6×6 wave vectors, which avoids Γ, the frequencies reach 18.16 THz and average 5.66 THz. As interpolated, the lowest is imaginary, at 0.08i THz, and the 0.02% of the modes that are imaginary or under 0.1 THz are left out of every sum.

The softest interpolated modes were calculated again in supercells that hold their wave vectors, which are given in the conventional cell's reciprocal axes.

| q | Atoms in the supercell | Lowest mode as interpolated (THz) | Calculated directly (THz) |
| --- | --- | --- | --- |
| (−1/5, 0, 0) | 290 | 0.12i | 0.27 |
| (1/6, 0, 0) | 348 | 0.14i | 0.23 |

## Ordering F1-216

The ordering (P1, 58 atoms) was taken from DFT and relaxed again in the learned potential, since phonons need a structure at rest in the forces that are used. Its volume went from 30.017 to 29.913 Å³ per atom, a change of −0.3%, and the furthest that an atom moved within the cell was 0.123 Å. The conventional cell is then a = 9.313, b = 12.979 and c = 14.485 Å, with α = 95.8°, β = 94.5° and γ = 92.1°.

The force constants come from moving each of the 58 atoms of the primitive cell by ±0.02 Å along three axes, in a supercell of 1508 atoms whose shortest repeat is 36.9 Å. On a mesh of 8×6×6 wave vectors, which avoids Γ, the frequencies reach 18.16 THz and average 5.66 THz. As interpolated, the lowest is imaginary, at 0.03i THz, and the 0.02% of the modes that are imaginary or under 0.1 THz are left out of every sum.

The softest interpolated modes were calculated again in supercells that hold their wave vectors, which are given in the conventional cell's reciprocal axes.

| q | Atoms in the supercell | Lowest mode as interpolated (THz) | Calculated directly (THz) |
| --- | --- | --- | --- |
| (−1/12, −1/12, −1/12) | 696 | 0.06i | 0.17 |
| (1/6, 0, 0) | 348 | 0.11i | 0.23 |

## Ordering F1-804

The ordering (P1, 58 atoms) was taken from DFT and relaxed again in the learned potential, since phonons need a structure at rest in the forces that are used. Its volume went from 30.129 to 30.004 Å³ per atom, a change of −0.4%, and the furthest that an atom moved within the cell was 0.061 Å. The conventional cell is then a = 9.308, b = 12.988 and c = 14.521 Å, with α = 95.4°, β = 94.6° and γ = 92.2°.

The force constants come from moving each of the 58 atoms of the primitive cell by ±0.02 Å along three axes, in a supercell of 1392 atoms whose shortest repeat is 36.9 Å. On a mesh of 8×6×6 wave vectors, which avoids Γ, the frequencies reach 18.16 THz and average 5.66 THz. As interpolated, the lowest is imaginary, at 0.11i THz, and the 0.04% of the modes that are imaginary or under 0.1 THz are left out of every sum.

The softest interpolated modes were calculated again in supercells that hold their wave vectors, which are given in the conventional cell's reciprocal axes.

| q | Atoms in the supercell | Lowest mode as interpolated (THz) | Calculated directly (THz) |
| --- | --- | --- | --- |
| (−1/13, 1/13, −3/13) | 754 | 0.13i | 0.22 |
| (0, 0, 1/6) | 348 | 0.10i | 0.14 |

The harmonic modes give the following.

| T (K) | Heat capacity at a fixed cell (J/(K mol of atoms)) | Vibrational entropy (J/(K mol of atoms)) |
| --- | --- | --- |
| 50 | 10.83 | 9.00 |
| 100 | 15.94 | 18.34 |
| 150 | 18.64 | 25.35 |
| 200 | 20.43 | 30.98 |
| 250 | 21.63 | 35.67 |
| 300 | 22.44 | 39.69 |
| 350 | 23.00 | 43.20 |
| 400 | 23.40 | 46.30 |
| 450 | 23.69 | 49.07 |
| 500 | 23.91 | 51.58 |
| 600 | 24.20 | 55.97 |
| 700 | 24.39 | 59.71 |
| 800 | 24.51 | 62.98 |
| 900 | 24.60 | 65.87 |
| 1000 | 24.66 | 68.47 |

As a test, six supercells were drawn from the harmonic phonons' own distribution of displacements, with zero-point motion. This is the rms force that the harmonic constants miss in them, as a share of the whole, at the first of 100, 300 and 600 K where it passes 40%. The test's supercell is smaller than the phonons', and has harmonic constants of its own. A large share need not shift an element's mean frequency much.

| T (K) | All atoms of ordering F1-1070 | Na | Al | Ti | Cl | Br |
| --- | --- | --- | --- | --- | --- | --- |
| 300 | 47% | 48% | 30% | 35% | 55% | 52% |

| T (K) | All atoms of ordering F1-533 | Na | Al | Ti | Cl | Br |
| --- | --- | --- | --- | --- | --- | --- |
| 300 | 50% | 51% | 33% | 39% | 58% | 55% |

| T (K) | All atoms of ordering F1-216 | Na | Al | Ti | Cl | Br |
| --- | --- | --- | --- | --- | --- | --- |
| 300 | 51% | 46% | 34% | 36% | 59% | 60% |

| T (K) | All atoms of ordering F1-804 | Na | Al | Ti | Cl | Br |
| --- | --- | --- | --- | --- | --- | --- |
| 100 | 26% | 47% | 22% | 20% | 29% | 34% |
| 300 | 50% | 56% | 33% | 40% | 58% | 58% |

Ordering F1-1070's thermal expansion couldn't be calculated. To first order, warming to 300 K would strain it by 1.9% in the mean and 2.6% along one direction, and that theory is used only up to 1.7% and 3%. On the 8×6×6 mesh that gives the expansion, which can miss softer modes between its points, its lowest interpolated branch reaches 0.07i THz, and so soft a branch can make the strains from warming far too large. Ordering F1-533's thermal expansion couldn't be calculated. To first order, warming to 300 K would strain it by 1.8% in the mean and 2.2% along one direction, and that theory is used only up to 1.7% and 3%. On the 8×6×6 mesh that gives the expansion, which can miss softer modes between its points, its lowest interpolated branch reaches 0.08i THz, and so soft a branch can make the strains from warming far too large. Ordering F1-216's thermal expansion couldn't be calculated. To first order, warming to 300 K would strain it by 1.8% in the mean and 2.1% along one direction, and that theory is used only up to 1.7% and 3%. On the 8×6×6 mesh that gives the expansion, which can miss softer modes between its points, its lowest interpolated branch reaches 0.03i THz, and so soft a branch can make the strains from warming far too large. Ordering F1-804's thermal expansion couldn't be calculated. To first order, warming to 300 K would strain it by 1.8% in the mean and 2.3% along one direction, and that theory is used only up to 1.7% and 3%. On the 8×6×6 mesh that gives the expansion, which can miss softer modes between its points, its lowest interpolated branch reaches 0.11i THz, and so soft a branch can make the strains from warming far too large. With the force constants interpolated between the supercell's own wave vectors, ordering F1-1070 has imaginary modes down to 0.14i THz, which are left out of any sum that meets them. At q = (1/6, 0, 0) in the conventional cell's reciprocal axes, interpolation gives 0.14i THz, and a supercell that holds that wave vector gives 0.22 THz. So that mode is an artefact of the interpolation. With the force constants interpolated between the supercell's own wave vectors, ordering F1-533 has imaginary modes down to 0.14i THz, which are left out of any sum that meets them. At q = (1/6, 0, 0) in the conventional cell's reciprocal axes, interpolation gives 0.14i THz, and a supercell that holds that wave vector gives 0.23 THz. So that mode is an artefact of the interpolation. With the force constants interpolated between the supercell's own wave vectors, ordering F1-216 has imaginary modes down to 0.11i THz, which are left out of any sum that meets them. At q = (1/6, 0, 0) in the conventional cell's reciprocal axes, interpolation gives 0.11i THz, and a supercell that holds that wave vector gives 0.23 THz. So that mode is an artefact of the interpolation. With the force constants interpolated between the supercell's own wave vectors, ordering F1-804 has imaginary modes down to 0.13i THz, which are left out of any sum that meets them. At q = (−1/13, 1/13, −3/13) in the conventional cell's reciprocal axes, interpolation gives 0.13i THz, and a supercell that holds that wave vector gives 0.22 THz. So that mode is an artefact of the interpolation. In ordering F1-1070 47% of the rms force at 300 K isn't harmonic, so its values at that temperature and above are rough. In ordering F1-533 50% of the rms force at 300 K isn't harmonic, so its values at that temperature and above are rough. In ordering F1-216 51% of the rms force at 300 K isn't harmonic, so its values at that temperature and above are rough. In ordering F1-804 50% of the rms force at 300 K isn't harmonic, so its values at that temperature and above are rough. For Na in ordering F1-804 47% of the rms force isn't harmonic at 100 K, so that element's motion is rough from there. No separate long-range electric term is added to the phonons, so the splitting of longitudinal from transverse optical modes is missing at Γ and rough near it. Values above room temperature assume that the phase survives.
